# A search for the full decomposition for F2-1: ZrTa2In3F23

Its self-consistent runs, the preliminary ones and those for corrections included. Energies and band edges depend on the cutoff and k-points, and different programs and functionals share no zero
| Program | Functional | Cutoff (eV) | Cell | Å³/atom | k-points | Energy (eV) | Pressure (GPa) | Largest force (eV/Å) |
| --- | --- | --- | --- | --- | --- | --- | --- | --- |
| VASP | r2scan+rvv10 (spin) | 500 | In2F6 | 14.579 | 10 | −83.92895 |  | 0.0015 |
| VASP | r2scan+rvv10 | 600 | In2F6 | 13.988 | 6 | −83.92768 | −0.012 | 0.0068 |
| VASP | r2scan+rvv10 | 600 | In2F6 | 13.988 | 28 | −83.92786 | −0.014 | 0.0053 |
| VASP | r2scan+rvv10 (spin) | 500 | Ta4F20 | 15.264 | 8 | −342.43055 |  | 0.1129 |
| VASP | r2scan+rvv10 | 600 | Ta4F20 | 13.170 | 6 | −342.61876 | 0.038 | 0.0052 |
| VASP | r2scan+rvv10 | 600 | Ta4F20 | 13.170 | 24 | −342.61933 | 0.047 | 0.0048 |
| VASP | r2scan+rvv10 (spin) | 500 | Zr6In2F30 | 12.438 | 6 | −420.26617 |  | 0.0765 |
| VASP | r2scan+rvv10 | 600 | Zr6In2F30 | 12.275 | 4 | −420.28936 | −0.034 | 0.0046 |
| VASP | r2scan+rvv10 | 600 | Zr6In2F30 | 12.275 | 12 | −420.28766 | −0.033 | 0.0045 |
| VASP | r2scan+rvv10 (spin) | 500 | In4F12 | 11.541 | 10 | −167.97081 |  | 0.0857 |
| VASP | r2scan+rvv10 | 600 | In4F12 | 11.228 | 10 | −167.97014 | −0.034 | 0.0046 |
| VASP | r2scan+rvv10 | 600 | In4F12 | 11.228 | 30 | −167.97254 | 0.016 | 0.0064 |
| VASP | r2scan+rvv10 (spin) | 500 | Zr1In3 | 22.149 | 12 | −92.43387 |  | 0.0000 |
| VASP | r2scan+rvv10 | 600 | Zr1In3 | 22.073 | 12 | −92.45932 | −0.046 | 0.0000 |
| VASP | r2scan+rvv10 | 600 | Zr1In3 | 22.073 | 153 | −92.46579 | 0.130 | 0.0000 |
| VASP | r2scan+rvv10 | 600 | Zr1In3 | 22.107 | 153 | −92.47015 | 0.078 | 0.0000 |
